# Thermal conductivity of the lattice: TiMn2Se4O2, polymorph S12

The nominal charges in TiMn2Se4O2 are Ti +4, Mn +4, Se -2 and O -2.

Thermal conductivity of the lattice of polymorph S12, from three-phonon and isotope scattering in the learned potential (phono3py, relaxation times, with the terms between branches)
| T (K) | Mean over directions (W/(m K)) | Share from coherence between branches |
| --- | --- | --- |
| 100 | 2.57 | 6% |
| 200 | 1.52 | 16% |
| 300 | 1.19 | 24% |
| 600 | 0.826 | 43% |
| 900 | 0.705 | 55% |

At 300 K, in W/(m K)
| Mean | Error bar | Along a | Along b | Along c | Mean with 30 nm grains |
| --- | --- | --- | --- | --- | --- |
| 1.2 | ±0.3 | 0.765 | 0.825 | 1.97 | 0.932 |

Sources of the error bar of S12, added in quadrature
| Source | Arithmetic | Change (W/(m K)) |
| --- | --- | --- |
| Mesh, carried on to an endless one | (1.186 − 1.075)/(∛(135/56) − 1) | 0.326 |
| Range of the constants | 1.142 − 1.075 | 0.067 |

Diffusivity κ/C and effusivity √(κC) of S12, from the mean conductivity and the harmonic heat capacity
| T (K) | κ (W/(m K)) | C (MJ/(m³ K)) | Diffusivity (mm²/s) | Effusivity (W √s/(m² K)) |
| --- | --- | --- | --- | --- |
| 100 | 2.57 | 1.22 | 2.11 | 1770 |
| 300 | 1.19 | 1.91 | 0.620 | 1510 |
| 600 | 0.826 | 2.09 | 0.395 | 1310 |

The modes of S12 at 300 K, with medians weighted by the heat carried as particles
| Median frequency (THz) | Speed (km/s) | Lifetime (ps) | Mean free path (nm) |
| --- | --- | --- | --- |
| 1.4 | 1.78 | 4.5 | 5.1 |

Anharmonicity of S12
| T (K) | Width ÷ frequency, capped at 100%, mean by heat capacity | Heat capacity in overdamped modes | Anharmonic share of the rms force |
| --- | --- | --- | --- |
| 100 | 0.9% | 0.0% | 22% |
| 300 | 2.9% | 0.0% | 26% |
| 600 | 5.8% | 0.0% | 36% |

Limits and warnings
The bar is the mean's alone, and covers the mesh and the range of the third-order constants, but those constants weren't tested against DFT for S12. It doesn't cover the harmonic supercell's size, four-phonon scattering, the shift of frequencies with temperature or defects, which may matter more.
The potential has no spins, so magnetic order, its heat capacity and its coupling to the lattice are left out.
For Mn in S12 44% of the rms force isn't harmonic at 600 K, so that element's motion is rough from there.
No separate long-range electric term is added to the phonons, so the splitting of longitudinal from transverse optical modes is missing at Γ and rough near it.
The values are for a perfect crystal, and assume that the phase survives at each temperature.

Wall time and hardware
The test of anharmonicity, the third-order constants and phono3py's three runs, in the learned potential, for S12 (36 atoms in the cell): 596 s on one H100 and 20 CPU cores, both shared with up to five other calculations.


The mesh misses the longest sound waves, which its part of the bar doesn't cover. In other structures that left the conductivity
  too low as a rule, most of all when cold.